# The study of a defect for F1-1: Na2Li3In2Cu3Ag2Sn4S2O12

Its self-consistent runs, the preliminary ones and those for corrections included. Energies and band edges depend on the cutoff and k-points, and different programs and functionals share no zero. A gap that is reported also takes in k-points off these meshes
| Program | Functional | Cutoff (eV) | Cell | Å³/atom | k-points | Energy (eV) | Band edges on its mesh (eV) | Pressure (GPa) | Largest force (eV/Å) |
| --- | --- | --- | --- | --- | --- | --- | --- | --- | --- |
| Our DFT code | r2scan+rvv10 | 500 | Na2Li3Ag2Cu3In2Sn4O12S2 | 14.093 | 16 | −82693.79760 | 9.1447 9.9539 | −0.175 | 0.0689 |
| Our DFT code | r2scan+rvv10 | 500 | Na2Li3Ag2Cu3In2Sn4O12S2 | 14.077 | 26 | −82693.80006 | 9.1704 9.8615 | 0.001 | 0.0027 |
| Our DFT code | r2scan+rvv10 | 500 | Na2Li3Ag2Cu3In2Sn4O12S2 | 14.077 | 52 | −82693.79966 | 9.1705 9.8615 | 0.001 | 0.0032 |
| Our DFT code | r2scan+rvv10 | 500 | Na2Li3Ag2Cu3In2Sn4O12S2 | 14.077 | 50 | −82693.80015 | 9.1703 9.9007 | 0.001 | 0.0027 |
| Our DFT code | r2scan (the frozen core as stored) | 500 | Na2Li3Ag2Cu3In2Sn4O12S2 | 14.077 | 16 | −82717.36421 | 9.2080 10.0086 | 1.148 | 0.0309 |
| Our DFT code | r2scan (the frozen core as stored) | 500 | Na2Li3Ag2Cu3In2Sn4O12S2 | 14.077 | 50 | −82717.36318 | 9.2081 9.9468 | 1.148 | 0.0310 |
| Our DFT code | r2scan (the frozen core as stored) | 500 | Na2Li3Ag2Cu3In2Sn4O12S2 | 14.077 | 50 | −82717.36318 | 9.2081 9.9468 |  |  |
| Our DFT code | hse06 (the frozen core as stored) | 500 | Na2Li3Ag2Cu3In2Sn4O12S2 | 14.077 | 12 | −82583.73614 | 8.9211 10.0580 |  |  |
| Our DFT code | hse06 (U for its start only, the frozen core as stored) | 500 | Na2Li3Ag2Cu3In2Sn4O12S2 | 14.077 | 12 | −82583.73614 | 8.9211 10.0580 |  |  |
| Our DFT code | r2scan (the frozen core as stored) | 500 | Na2Li3Ag2Cu3In2Sn4O12S2 | 14.077 | 26 | −82717.36310 | 9.2081 9.9063 | 1.148 | 0.0310 |
| VASP | r2scan | 420 | Na2Li3Ag2Cu3In2Sn4O12S2 | 14.077 | 26 | −363.06426 |  | 0.072 | 0.1101 |
| VASP | r2scan+rvv10 | 420 | Na2Li3Ag2Cu3In2Sn4O12S2 | 14.077 | 26 | −356.23466 |  | −0.967 | 0.1008 |
| Our DFT code | r2scan | 500 | Na2Li3Ag2Cu3In2Sn4O12S2 | 14.077 | 16 | −82717.41381 | 9.2081 10.0096 | 1.135 | 0.0289 |
| Our DFT code | r2scan | 500 | Na2Li3Ag2Cu3In2Sn4O12S2 | 14.077 | 50 | −82717.41279 | 9.2082 9.9479 | 1.135 | 0.0284 |
| Our DFT code | r2scan | 500 | Na2Li3Ag2Cu3In2Sn4O12S2 | 14.077 | 28 | −82717.41275 | 9.2082 9.9479 |  |  |
| Our DFT code | r2scan | 500 | Na2Li3Ag2Cu3In2Sn4O12S2 | 14.077 | 50 | −82717.41279 | 9.2082 9.9479 |  |  |
| VASP | r2scan+rvv10 | 420 | Ag1 | 17.278 | 104 | −21.03347 |  | −1.804 | 0.0000 |
| VASP | r2scan+rvv10 | 420 | Cu1 | 11.438 | 145 | −10.53634 |  | −1.909 | 0.0000 |
| VASP | r2scan+rvv10 | 420 | H2 | 764.940 | 1 | −6.80923 |  | −0.011 | 0.0265 |
| VASP | r2scan+rvv10 | 420 | In1 | 26.256 | 183 | −22.21633 |  | −0.761 | 0.0000 |
| VASP | r2scan+rvv10 | 420 | Li1 | 21.007 | 104 | −2.31585 |  | 0.018 | 0.0000 |
| VASP | r2scan+rvv10 | 420 | Na1 | 37.656 | 56 | −3.27982 |  | −0.263 | 0.0000 |
| VASP | r2scan+rvv10 | 420 | S32 | 27.831 | 4 | −251.85159 |  | −1.002 | 0.0666 |
| VASP | r2scan+rvv10 | 420 | Sn2 | 35.394 | 35 | −48.67531 |  | −0.594 | 0.0000 |
| Our DFT code | r2scan+rvv10 (spin) | 500 | In16O24 | 13.093 | 4 | −103410.71493 | 8.2416 9.8526 | −1.341 | 0.0263 |
| Our DFT code | r2scan+rvv10 | 500 | In16O24 | 12.986 | 4 | −103410.73303 | 8.3669 10.0257 | 0.094 | 0.0067 |
| Our DFT code | r2scan+rvv10 | 500 | In16O24 | 12.986 | 11 | −103410.73407 | 8.3668 10.0257 | 0.096 | 0.0068 |
| Our DFT code | r2scan+rvv10 (spin) | 500 | Sn2O4 | 12.091 | 24 | −14347.62643 | 8.8594 10.6065 | −1.391 | 0.0435 |
| Our DFT code | r2scan+rvv10 | 500 | Sn2O4 | 11.988 | 15 | −14347.62796 | 8.9892 10.8200 | 0.239 | 0.0072 |
| Our DFT code | r2scan+rvv10 | 500 | Sn2O4 | 11.988 | 64 | −14347.62941 | 8.9886 10.8198 | 0.264 | 0.0081 |
| Our DFT code | r2scan+rvv10 (spin) | 500 | Na1In1S2 | 21.059 | 16 | −8913.07611 | 5.5086 7.8129 | −0.941 | 0.0254 |
| Our DFT code | r2scan+rvv10 | 500 | Na1In1S2 | 20.662 | 12 | −8913.07382 | 5.7117 8.2947 | 0.022 | 0.0084 |
| Our DFT code | r2scan+rvv10 | 500 | Na1In1S2 | 20.662 | 58 | −8913.08451 | 5.7192 8.0311 | −0.013 | 0.0111 |
| Our DFT code | r2scan+rvv10 (spin) | 500 | Li4Sn2O6 | 9.649 | 30 | −16312.74014 | 6.7482 10.2369 | −1.208 | 0.0464 |
| Our DFT code | r2scan+rvv10 | 500 | Li4Sn2O6 | 9.588 | 22 | −16312.74496 | 6.7632 10.3781 | −0.077 | 0.0034 |
| Our DFT code | r2scan+rvv10 | 500 | Li4Sn2O6 | 9.588 | 100 | −16312.74505 | 6.8289 10.3781 | −0.076 | 0.0035 |
| Our DFT code | r2scan+rvv10 (spin) | 500 | Na4S2O8 | 12.435 | 16 | −12316.39845 | 2.8807 8.7512 | −0.633 | 0.0243 |
| Our DFT code | r2scan+rvv10 | 500 | Na4S2O8 | 12.246 | 12 | −12316.40569 | 3.0150 8.9599 | −0.018 | 0.0039 |
| Our DFT code | r2scan+rvv10 | 500 | Na4S2O8 | 12.246 | 48 | −12316.40568 | 3.0286 8.9599 | −0.018 | 0.0039 |
| Our DFT code | r2scan+rvv10 (spin) | 500 | Na4In4Sn4O16 | 12.288 | 11 | −61644.13912 | 7.6359 10.0216 | −1.371 | 0.0989 |
| Our DFT code | r2scan+rvv10 | 500 | Na4In4Sn4O16 | 12.154 | 9 | −61644.15990 | 7.7806 10.2348 | −0.002 | 0.0073 |
| Our DFT code | r2scan+rvv10 | 500 | Na4In4Sn4O16 | 12.154 | 30 | −61644.16139 | 7.7975 10.2347 | 0.002 | 0.0074 |
| Our DFT code | r2scan+rvv10 (spin) | 500 | In2H2O4 | 9.994 | 30 | −13527.25394 | 6.9630 9.4982 | −1.065 | 0.0496 |
| Our DFT code | r2scan+rvv10 | 500 | In2H2O4 | 9.930 | 20 | −13527.25557 | 7.0604 9.6358 | −0.008 | 0.0115 |
| Our DFT code | r2scan+rvv10 | 500 | In2H2O4 | 9.930 | 96 | −13527.25621 | 7.0598 9.6357 | −0.000 | 0.0112 |

Its other runs
| Program | Run | Functional | Cutoff or basis | Atoms | k-mesh | Charge | Energy (eV) | Levels round the gap (eV) |
| --- | --- | --- | --- | --- | --- | --- | --- | --- |
| VASP | supercell | pbesol | 420 eV | 60 | one point |  | −322.08410 | 4.427 4.516 5.581 5.896 |
| VASP | supercell | pbesol | 420 eV | 61 | one point | +1 | −330.04820 | 4.492 4.556 5.524 5.863 |
| VASP | supercell | pbesol | 420 eV | 61 | one point | +1 | −330.39979 | 4.377 4.581 5.563 5.854 |
| VASP | supercell | pbesol | 420 eV | 61 | one point | +1 | −329.26424 | 4.415 4.561 5.563 5.821 |
| VASP | supercell | pbesol | 420 eV | 61 | one point | +1 | −330.04686 | 4.493 4.555 5.526 5.861 |
| VASP | supercell | pbesol | 420 eV | 61 | one point | -1 | −319.38848 | 4.391 4.795 5.724 5.825 |
| VASP | supercell | pbesol | 420 eV | 61 | one point | -1 | −319.87591 | 4.392 5.043 5.614 5.864 |
| VASP | supercell | pbesol | 420 eV | 61 | one point | -1 | −319.40280 | 4.483 5.045 5.555 5.870 |
| VASP | supercell | pbesol | 420 eV | 61 | one point | -1 | −319.40288 | 4.505 5.033 5.559 5.855 |
| VASP | supercell | pbesol | 420 eV | 61 | one point |  | −324.90557 | 4.531 5.430 5.745 5.871; 4.356 4.551 5.513 5.802 |
| VASP | supercell | pbesol | 420 eV | 61 | one point |  | −324.94393 | 4.320 4.957 5.646 5.894; 4.292 4.371 5.082 5.662 |
| VASP | supercell | r2scan+rvv10 | 420 eV | 60 | one point |  | −712.36703 | 5.272 5.452 6.812 7.065 |
| VASP | supercell | r2scan+rvv10 | 420 eV | 61 | one point | +1 | −721.60794 | 5.241 5.499 6.779 7.011 |
| VASP | supercell | r2scan+rvv10 | 420 eV | 61 | one point | -1 | −709.33679 | 5.298 5.989 6.857 7.076 |
| VASP | supercell | r2scan+rvv10 | 420 eV | 61 | one point |  | −715.37384 | 5.169 5.861 6.885 7.091; 5.228 5.258 6.089 6.906 |
| VASP | supercell distorted for a carrier | pbesol | 420 eV | 61 | one point | +1 | −330.10507 | 4.322 4.523 5.267 5.597 |
| VASP | supercell distorted for a carrier | pbesol | 420 eV | 61 | one point | +1 | −330.18297 | 4.348 4.536 5.300 5.653 |
| VASP | supercell distorted for a carrier | pbesol | 420 eV | 61 | one point | +1 | −330.20749 | 4.331 4.538 5.327 5.648 |
| VASP | supercell | pbesol | 420 eV | 60 | one point |  | −322.08354 | 4.425 4.513 5.580 5.895 |
